# Phonons of F1-2 in DFT: Na2Li2TiSiF12

Calculated with VASP (r²SCAN+rVV10) and phonopy.

## The displacements

| Run | Atom | Displacement (Å) | Energy above the undisplaced cell (meV) | Restoring force over displacement (eV/Å²) | Electronic steps |
| --- | --- | --- | --- | --- | --- |
| 1 | Li 1 | 0.0002 0.0174 −0.0099 | 2.99 | 3.559 | 13 |
| 2 | Li 1 | 0.0177 0.0000 0.0093 | 3.14 | 4.065 | 13 |
| 3 | Li 5 | 0.0002 0.0174 −0.0099 | 2.91 | 2.966 | 12 |
| 4 | Li 5 | 0.0177 0.0000 0.0093 | 2.63 | 2.339 | 12 |
| 5 | F 9 | 0.0005 0.0000 −0.0200 | 4.08 | 9.011 | 10 |
| 6 | F 9 | 0.0002 0.0174 −0.0099 | 5.54 | 16.731 | 13 |
| 7 | F 9 | 0.0177 0.0000 0.0093 | 5.28 | 15.124 | 10 |
| 8 | F 17 | 0.0005 0.0000 −0.0200 | 4.02 | 8.679 | 13 |
| 9 | F 17 | 0.0002 0.0174 −0.0099 | 5.28 | 14.471 | 10 |
| 10 | F 17 | 0.0177 0.0000 0.0093 | 4.64 | 12.837 | 12 |
| 11 | F 25 | 0.0005 0.0000 −0.0200 | 4.93 | 13.019 | 12 |
| 12 | F 25 | 0.0002 0.0174 −0.0099 | 3.42 | 6.273 | 12 |
| 13 | F 25 | 0.0177 0.0000 0.0093 | 5.48 | 16.353 | 12 |
| 14 | F 33 | 0.0005 0.0000 −0.0200 | 3.47 | 6.359 | 13 |
| 15 | F 33 | 0.0002 0.0174 −0.0099 | 3.21 | 6.135 | 12 |
| 16 | F 33 | 0.0177 0.0000 0.0093 | 3.72 | 6.658 | 12 |
| 17 | F 37 | 0.0005 0.0000 −0.0200 | 5.67 | 16.173 | 10 |
| 18 | F 37 | 0.0002 0.0174 −0.0099 | 4.22 | 9.224 | 13 |
| 19 | F 37 | 0.0177 0.0000 0.0093 | 3.42 | 6.912 | 12 |
| 20 | F 45 | 0.0005 0.0000 −0.0200 | 3.41 | 5.884 | 13 |
| 21 | F 45 | 0.0002 0.0174 −0.0099 | 4.68 | 12.208 | 10 |
| 22 | F 45 | 0.0177 0.0000 0.0093 | 3.03 | 4.544 | 10 |
| 23 | Na 57 | 0.0002 0.0174 −0.0099 | 3.17 | 5.008 | 10 |
| 24 | Na 57 | 0.0177 0.0000 0.0093 | 3.00 | 4.164 | 13 |
| 25 | Na 61 | 0.0002 0.0174 −0.0099 | 3.01 | 4.228 | 10 |
| 26 | Na 61 | 0.0177 0.0000 0.0093 | 3.05 | 4.243 | 13 |
| 27 | Si 65 | 0.0002 0.0174 −0.0099 | 10.20 | 39.987 | 10 |
| 28 | Si 65 | 0.0177 0.0000 0.0093 | 9.96 | 38.738 | 13 |
| 29 | Ti 69 | 0.0002 0.0174 −0.0099 | 8.89 | 33.324 | 12 |
| 30 | Ti 69 | 0.0177 0.0000 0.0093 | 8.64 | 32.168 | 12 |
| 31 | Li 1 | −0.0002 −0.0174 0.0099 | 2.94 | 3.312 | 10 |
| 32 | Li 5 | −0.0002 −0.0174 0.0099 | 2.66 | 2.814 | 10 |
| 33 | F 9 | −0.0005 0.0000 0.0200 | 3.94 | 8.962 | 10 |
| 34 | F 9 | −0.0002 −0.0174 0.0099 | 5.29 | 15.388 | 12 |
| 35 | F 9 | −0.0177 0.0000 −0.0093 | 5.33 | 15.783 | 10 |
| 36 | F 17 | −0.0005 0.0000 0.0200 | 3.91 | 8.818 | 13 |
| 37 | F 17 | −0.0002 −0.0174 0.0099 | 5.20 | 15.584 | 10 |
| 38 | F 17 | −0.0177 0.0000 −0.0093 | 4.77 | 12.085 | 13 |
| 39 | F 25 | −0.0005 0.0000 0.0200 | 4.89 | 13.950 | 12 |
| 40 | F 25 | −0.0002 −0.0174 0.0099 | 3.48 | 6.155 | 13 |
| 41 | F 25 | −0.0177 0.0000 −0.0093 | 5.28 | 15.321 | 12 |
| 42 | F 33 | −0.0005 0.0000 0.0200 | 3.52 | 6.364 | 13 |
| 43 | F 33 | −0.0002 −0.0174 0.0099 | 3.72 | 6.266 | 10 |
| 44 | F 33 | −0.0177 0.0000 −0.0093 | 3.36 | 6.488 | 12 |
| 45 | F 37 | −0.0005 0.0000 0.0200 | 5.50 | 17.479 | 13 |
| 46 | F 37 | −0.0002 −0.0174 0.0099 | 3.97 | 9.446 | 10 |
| 47 | F 37 | −0.0177 0.0000 −0.0093 | 3.78 | 6.933 | 13 |
| 48 | F 45 | −0.0005 0.0000 0.0200 | 3.32 | 5.818 | 12 |
| 49 | F 45 | −0.0002 −0.0174 0.0099 | 4.79 | 13.107 | 12 |
| 50 | F 45 | −0.0177 0.0000 −0.0093 | 3.18 | 4.462 | 13 |
| 51 | Na 57 | −0.0002 −0.0174 0.0099 | 2.96 | 4.607 | 12 |
| 52 | Na 61 | −0.0002 −0.0174 0.0099 | 2.89 | 3.280 | 10 |
| 53 | Si 65 | −0.0002 −0.0174 0.0099 | 10.29 | 40.164 | 10 |
| 54 | Ti 69 | −0.0002 −0.0174 0.0099 | 8.84 | 33.262 | 13 |
| 55 | Li 1 | −0.0177 0.0000 −0.0093 | 3.15 | 3.711 | 12 |
| 56 | Li 5 | −0.0177 0.0000 −0.0093 | 2.65 | 2.349 | 10 |
| 57 | Na 57 | −0.0177 0.0000 −0.0093 | 2.99 | 4.038 | 13 |
| 58 | Na 61 | −0.0177 0.0000 −0.0093 | 3.04 | 4.250 | 12 |
| 59 | Si 65 | −0.0177 0.0000 −0.0093 | 9.97 | 38.731 | 10 |
| 60 | Ti 69 | −0.0177 0.0000 −0.0093 | 8.64 | 32.164 | 12 |

## The run that the report quotes

```
DAV:   4    -0.536842736136E+03    0.58588E-03   -0.74418E-02  1096   0.161E+00    0.433E-01
DAV:   5    -0.536841544567E+03    0.11916E-02   -0.17468E-02  1064   0.881E-01    0.242E-01
DAV:   6    -0.536841954268E+03   -0.40970E-03   -0.45348E-03  1208   0.342E-01    0.106E-01
DAV:   7    -0.536841947237E+03    0.70310E-05   -0.25721E-04   904   0.186E-01    0.637E-02
DAV:   8    -0.536842126591E+03   -0.17935E-03   -0.45124E-04  1080   0.109E-01    0.234E-02
DAV:   9    -0.536842164998E+03   -0.38407E-04   -0.11723E-04   960   0.685E-02    0.127E-02
DAV:  10    -0.536842166800E+03   -0.18015E-05   -0.16631E-05   784   0.235E-02
   1 F= -.53684217E+03 E0= -.53684217E+03  d E =-.183195E-11
```

```
  FREE ENERGIE OF THE ION-ELECTRON SYSTEM (eV)
  ---------------------------------------------------
  free  energy   TOTEN  =      -536.84216680 eV

  energy  without entropy=     -536.84216680  energy(sigma->0) =     -536.84216680
 POSITION                                       TOTAL-FORCE (eV/Angst)
 -----------------------------------------------------------------------------------
      7.13855      3.83096      0.00485         0.003592      0.015283     -0.023034
      2.60466      3.83096     -9.90247         0.004391      0.000945      0.014434
      7.25112      3.83096     -4.94720        -0.012300     -0.016709      0.027629
      2.49209      3.83096     -4.95043         0.008312      0.002202      0.014865
      0.16886      4.64693     -7.42807        -0.015654     -0.019756     -0.000934
      4.81532      4.64693     -2.47279         0.021651     -0.016209     -0.011981
      0.28144      4.64693    -12.38011        -0.000247     -0.008974      0.000772
      4.92789      4.64693     -7.42484         0.000020     -0.001313      0.002883
      8.16880      1.05381     -1.80003         0.096310     -0.180111      0.101069
      3.40977      1.05381     -1.80326         0.001487     -0.001690      0.002348
      8.05622      1.05381      3.15201        -0.004922      0.000274     -0.004420
      3.52234      1.05381     -6.75531        -0.005346      0.001181      0.000433
      6.22087      1.05381     -3.14232        -0.043612     -0.117720      0.003719
      1.46184      1.05381     -3.14555         0.004026      0.001642     -0.000786
      6.10829      1.05381      1.80973         0.004131      0.002019     -0.006830
      1.57441      1.05381     -8.09760         0.002074     -0.000324      0.002356
      6.21467      3.45818     -3.20034         0.063685     -0.135109      0.082435
      1.45564      3.45818     -3.20357         0.002495     -0.003061      0.001204
      6.32724      3.45818     -8.15239         0.003225     -0.002978     -0.004234
      1.56821      3.45818     -8.15562         0.009803     -0.006108      0.002788
      8.17500      3.45818     -1.74201        -0.041913     -0.102834      0.010900
      3.41597      3.45818     -1.74524        -0.005645     -0.005666      0.001283
      8.28757      3.45818     -6.69405        -0.002901     -0.004226     -0.009345
      3.52854      3.45818     -6.69728        -0.004015     -0.003984     -0.001936
      8.52625      6.23294     -1.55648         0.003669      0.004871      0.011737
      3.99237      6.23294    -11.46380        -0.000449      0.002752      0.008527
      8.63883      6.23294     -6.50852        -0.002820      0.006114      0.000061
      3.87980      6.23294     -6.51175        -0.000789      0.002834      0.002813
      5.86341      6.23294     -3.38587        -0.004578      0.010905     -0.013863
      1.10438      6.23294     -3.38911        -0.000269      0.001554     -0.004192
      5.97599      6.23294     -8.33792         0.002993      0.004607     -0.002169
      1.21696      6.23294     -8.34115         0.000966      0.003590     -0.008160
      5.84713      5.03863     -0.77433        -0.007619      0.008046      0.010232
      1.31325      5.03863    -10.68165         0.000027      0.005301      0.000700
      5.95971      5.03863     -5.72637        -0.007039      0.012987     -0.004728
      1.20068      5.03863     -5.72961         0.000304      0.005824      0.004835
      8.15389      2.31935     -3.86232        -0.045805     -0.063358      0.111691
      3.39486      2.31935     -3.86555        -0.001500     -0.003844      0.010612
      8.04131      2.31935      1.08973         0.001997     -0.003248     -0.001756
      3.50743      2.31935     -8.81759         0.004045     -0.001818      0.006771
      8.54253      5.03863     -4.16802         0.014333      0.024251     -0.012252
      3.78350      5.03863     -4.17125        -0.000311      0.011120     -0.004390
      8.42996      5.03863      0.78403         0.000195      0.005383      0.001692
      3.89607      5.03863     -9.12330         0.002091      0.004568      0.000860
      6.05472      7.73359    -10.58297         0.001164      0.002734      0.005447
      1.29569      7.73359    -10.58621         0.000731      0.008484     -0.000842
      5.94214      7.73359     -5.63093         0.011951      0.017906     -0.007511
      1.18311      7.73359     -5.63416         0.000202      0.000338      0.004106
      8.56010      7.73359     -4.26346        -0.003614      0.009733     -0.007919
      3.80107      7.73359     -4.26670        -0.000685      0.003112     -0.005125
      8.67267      7.73359     -9.21551        -0.006442      0.006812      0.004193
      3.91364      7.73359     -9.21874        -0.000567      0.002657     -0.001767
      6.23578      2.31935     -1.08003        -0.048932     -0.059889      0.084768
      1.47675      2.31935     -1.08326         0.000961     -0.002391     -0.010214
      6.34835      2.31935     -6.03208        -0.001557     -0.005952     -0.019992
      1.58932      2.31935     -6.03531        -0.004464     -0.005122     -0.006497
      7.19483      7.73547     -2.47117         0.002498     -0.006903     -0.000935
      2.66095      7.73547    -12.37850        -0.000728     -0.004443      0.001331
      7.30741      7.73547     -7.42322        -0.000123     -0.039718     -0.008371
      2.54838      7.73547     -7.42645        -0.004558     -0.004584      0.002456
      0.11257      1.05855     -4.95205         0.015152      0.005580      0.015492
      4.75903      1.05855      0.00323        -0.012564     -0.009033      0.010040
      0.22515      1.05855     -9.90409        -0.003813      0.012188     -0.001368
      4.87160      1.05855     -4.94881        -0.001259      0.003273     -0.005638
      7.19461      2.24249     -2.46123         0.015020      0.692269     -0.410393
      2.43580      2.25984     -2.47441        -0.001095      0.015120     -0.002430
      7.30741      2.25984     -7.42322        -0.001947      0.009980      0.029325
      2.54838      2.25984     -7.42645        -0.000229      0.015072     -0.002465
      0.11257      6.37698     -4.95205         0.001642     -0.016650     -0.014878
      4.98418      6.37698     -9.90086         0.001454     -0.015838     -0.013188
      0.22515      6.37698     -9.90409        -0.006274     -0.037351      0.017830
      4.87160      6.37698     -4.94881        -0.000012     -0.036603      0.019905
 -----------------------------------------------------------------------------------
    total drift:                               -0.000129      0.047268      0.006004
```

## Frequencies at the wave vectors that the supercell holds, in THz

(−0.250, 0.500, 0.500): 2.04 2.17 2.35 2.70 2.90 3.06 3.20 3.26 3.79 3.92 4.07 4.29 5.03 5.21 5.65 6.02 6.51 6.68 6.77 6.94 7.35 7.50 7.80 8.01 8.17 8.51 8.62 8.73 8.81 9.12 9.64 10.03 10.09 10.88 11.67 11.80 12.18 12.34 12.59 14.11 14.42 14.65 14.90 15.41 15.63 15.84 17.40 18.03 18.83 19.54 19.99 21.95 22.55 23.90

(0.500, 0.000, 0.000): 2.25 2.27 2.47 2.52 3.10 3.19 3.37 3.57 3.72 3.94 4.24 4.61 4.81 5.23 5.67 5.90 6.01 6.32 6.37 7.16 7.45 7.58 7.82 8.03 8.32 8.47 8.65 8.66 9.13 9.24 9.62 9.83 10.16 10.65 11.47 11.86 12.00 12.17 12.58 14.29 14.40 14.73 14.87 15.16 15.39 15.66 17.45 17.86 18.61 19.85 20.20 21.97 22.09 24.05

Further known sources of error: the electrons' incomplete convergence; the PAW files or their frozen cores.
